# Local structure and the atoms' vibrations: BaSrMo3PbO9, polymorph F1 (part 2 of 2)

The nominal charges in BaSrMo3PbO9 are Ba +2, Sr +2, Mo +4, Pb +2 and O -2.

## Ordering F1-34

Where a shell is narrow, a measurement sees its thermal σ² and the static variance of its lengths added together. By kind, and split at any gap of over 0.2 Å, these are:

| Pair | Contacts in the primitive cell | Mean length (Å) | Static variance (Å²) | Thermal σ² at 20 K (Å²) | At 300 K | Range of lengths (Å) | Range of σ² at 300 K |
| --- | --- | --- | --- | --- | --- | --- | --- |
| Sr–O | 48 | 2.795 | 0.0004 | 0.0057 | 0.0157 | 2.744 to 2.839 | 0.0138 to 0.0178 |
| Mo–O | 72 | 1.993 | 0.0002 | 0.0023 | 0.0032 | 1.968 to 2.011 | 0.0029 to 0.0034 |
| Ba–O | 48 | 2.838 | 0.0002 | 0.0044 | 0.0100 | 2.818 to 2.861 | 0.0090 to 0.0112 |
| Pb–O | 48 | 2.823 | 0.0041 | 0.0068 | 0.0350 | 2.706 to 2.941 | 0.0294 to 0.0448 |
| Sr–Mo | 32 | 3.438 | 0.0002 | 0.0024 | 0.0086 | 3.411 to 3.453 | 0.0080 to 0.0091 |
| Ba–Mo | 32 | 3.460 | 0.0000 | 0.0017 | 0.0055 | 3.450 to 3.467 | 0.0051 to 0.0057 |

### Pair distribution

Every pair within 13.5 Å adds a Gaussian of variance σ² at its distance. With ρᵢⱼ(r) the pairs of two elements per Å and per atom, each counted from both of its atoms, ρ the atoms per Å³ and w an element's weight, G(r) = Σ wᵢ·wⱼ·ρᵢⱼ(r)/(⟨w⟩²·r) − 4πr·ρ. Here ρ = 1/12.662. For X-rays w is taken as the atomic number, and for neutrons it is the natural element's scattering length in pymatgen's table. At 300 K, in 1/Å²:

| r (Å) | X-rays | neutrons |
| --- | --- | --- |
| 1.20 | −1.19 | −1.19 |
| 1.30 | −1.29 | −1.29 |
| 1.40 | −1.39 | −1.39 |
| 1.50 | −1.49 | −1.49 |
| 1.60 | −1.59 | −1.59 |
| 1.70 | −1.69 | −1.69 |
| 1.80 | −1.77 | −1.76 |
| 1.90 | −0.59 | 0.51 |
| 2.00 | 2.44 | 6.17 |
| 2.10 | −1.31 | −0.66 |
| 2.20 | −2.16 | −2.15 |
| 2.30 | −2.24 | −2.22 |
| 2.40 | −2.23 | −2.17 |
| 2.50 | −2.05 | −1.85 |
| 2.60 | −1.45 | −0.57 |
| 2.70 | 0.06 | 3.73 |
| 2.80 | 1.60 | 8.67 |
| 2.90 | 0.61 | 5.34 |
| 3.00 | −1.44 | −0.25 |
| 3.10 | −2.30 | −2.25 |
| 3.20 | −1.76 | −2.55 |
| 3.30 | 1.40 | −1.69 |
| 3.40 | 8.80 | 0.46 |
| 3.50 | 8.99 | 0.31 |
| 3.60 | 1.20 | −2.08 |
| 3.70 | −1.64 | −2.90 |
| 3.80 | −1.27 | −2.46 |
| 3.90 | 2.52 | −0.07 |
| 4.00 | 5.50 | 1.86 |
| 4.10 | 0.50 | −1.41 |
| 4.20 | −2.47 | −3.01 |
| 4.30 | −2.35 | −1.41 |
| 4.40 | −0.22 | 3.08 |
| 4.50 | −0.12 | 3.49 |
| 4.60 | −2.40 | −0.41 |
| 4.70 | −2.62 | 0.03 |
| 4.80 | −0.51 | 4.95 |
| 4.90 | 0.46 | 6.95 |
| 5.00 | −1.74 | 2.32 |
| 5.10 | −3.88 | −2.54 |
| 5.20 | −4.61 | −4.50 |
| 5.30 | −4.44 | −4.90 |
| 5.40 | −3.33 | −4.40 |
| 5.50 | 0.01 | −2.12 |
| 5.60 | 6.72 | 1.91 |
| 5.70 | 4.89 | 0.96 |
| 5.80 | −0.97 | −1.79 |
| 5.90 | −1.15 | 0.74 |
| 6.00 | −0.69 | 2.84 |
| 6.10 | −2.56 | 0.25 |
| 6.20 | −2.60 | 1.20 |
| 6.30 | −1.26 | 3.30 |
| 6.40 | 0.60 | 1.51 |
| 6.50 | 6.89 | −0.07 |
| 6.60 | 13.94 | 0.39 |
| 6.70 | 8.47 | −1.43 |
| 6.80 | 2.19 | −2.66 |
| 6.90 | 1.81 | −2.12 |
| 7.00 | −1.87 | −3.38 |
| 7.10 | −3.14 | −1.81 |
| 7.20 | −2.25 | 1.26 |
| 7.30 | −2.45 | 2.61 |
| 7.40 | −1.21 | 6.87 |
| 7.50 | −1.27 | 6.89 |
| 7.60 | −3.83 | 0.36 |
| 7.70 | −5.84 | −4.92 |
| 7.80 | −6.04 | −6.42 |
| 7.90 | −4.06 | −5.42 |
| 8.00 | −2.81 | −4.11 |

### Kinetic energies and isotopes

An atom's kinetic energy K is half of its share of every mode's energy, and its mean force constant is its mass times its mean square angular frequency. K exceeds the classical 3kT/2 by an amount that, when hot, goes as the force constant over the mass, so among one element's sites the stiffest draws the heavy isotopes most. Modes too soft to count elsewhere are given their classical energy here. For a nominal isotope one unit heavier than the element's mean mass m, whether or not it has one, ln β = (K/kT − 3/2)/(m + 1), to first order in the mass. For the first site below at 300 K that is (51.844/25.852 − 1.5)/(16.00 + 1) = 29.73×10⁻³. Between two phases at equilibrium the difference of their 1000 ln β is the vibrational part of the fractionation, per thousand. In the heaviest elements the nucleus's size matters more.

| Element | Atoms | Nearest neighbour (Å) | K at 20 K (meV) | K at 300 K | K at 600 K | Force constant (N/m) | 1000 ln β at 300 K | At 600 K |
| --- | --- | --- | --- | --- | --- | --- | --- | --- |
| O | 4 | 1.999 | 38.185 | 51.844 | 84.566 | 183 | 29.73 | 7.98 |
| O | 4 | 2.003 | 37.135 | 51.255 | 84.231 | 174 | 28.39 | 7.59 |
| O | 2 | 2.003 | 38.198 | 51.912 | 84.612 | 184 | 29.89 | 8.03 |
| O | 2 | 2.003 | 36.866 | 51.232 | 84.235 | 174 | 28.34 | 7.60 |
| O | 2 | 1.981 | 38.907 | 52.492 | 84.956 | 193 | 31.21 | 8.42 |
| O | 2 | 1.985 | 38.451 | 52.102 | 84.722 | 187 | 30.32 | 8.15 |
| O | 2 | 1.980 | 38.357 | 52.394 | 84.928 | 193 | 30.98 | 8.39 |
| O | 2 | 1.992 | 37.454 | 51.711 | 84.525 | 182 | 29.43 | 7.93 |
| O | 2 | 1.993 | 39.352 | 52.421 | 84.878 | 191 | 31.05 | 8.33 |
| O | 2 | 2.008 | 36.609 | 51.113 | 84.172 | 172 | 28.07 | 7.53 |
| O | 4 | 1.968 | 39.077 | 52.864 | 85.202 | 200 | 32.05 | 8.70 |
| O | 2 | 1.985 | 39.387 | 52.810 | 85.141 | 198 | 31.93 | 8.63 |
| O | 2 | 2.007 | 36.593 | 51.120 | 84.177 | 172 | 28.08 | 7.53 |
| O | 2 | 1.977 | 39.127 | 52.642 | 85.044 | 196 | 31.55 | 8.52 |
| O | 2 | 2.004 | 38.233 | 51.790 | 84.523 | 181 | 29.61 | 7.93 |
| Sr | 1 | 2.779 | 10.119 | 39.741 | 78.042 | 68 | 0.42 | 0.11 |
| Sr | 1 | 2.744 | 10.170 | 39.750 | 78.046 | 68 | 0.42 | 0.11 |
| Sr | 1 | 2.765 | 10.492 | 39.811 | 78.076 | 72 | 0.45 | 0.11 |
| Sr | 1 | 2.776 | 10.076 | 39.735 | 78.038 | 67 | 0.42 | 0.11 |
| Mo | 4 | 1.968 | 23.749 | 44.445 | 80.514 | 457 | 2.26 | 0.59 |
| Mo | 4 | 1.985 | 23.406 | 44.258 | 80.412 | 441 | 2.19 | 0.57 |
| Mo | 4 | 1.971 | 23.531 | 44.358 | 80.468 | 450 | 2.23 | 0.58 |
| Ba | 1 | 2.826 | 10.932 | 39.890 | 78.116 | 122 | 0.31 | 0.08 |
| Ba | 1 | 2.827 | 10.706 | 39.847 | 78.094 | 117 | 0.30 | 0.08 |
| Ba | 1 | 2.818 | 10.846 | 39.875 | 78.108 | 120 | 0.31 | 0.08 |
| Ba | 1 | 2.819 | 10.868 | 39.881 | 78.111 | 121 | 0.31 | 0.08 |
| Pb | 1 | 2.718 | 4.987 | 39.059 | 77.698 | 47 | 0.05 | 0.01 |
| Pb | 1 | 2.806 | 4.611 | 39.022 | 77.680 | 41 | 0.05 | 0.01 |
| Pb | 1 | 2.757 | 4.765 | 39.039 | 77.688 | 44 | 0.05 | 0.01 |
| Pb | 1 | 2.706 | 4.953 | 39.055 | 77.696 | 46 | 0.05 | 0.01 |

## Ordering F1-106

The phonons are the learned potential's, from a supercell of 3420 atoms and a mesh of 8×8×4 wave vectors. Distances are those of its static structure, with no thermal expansion.

### Near contacts

Each row is a set of contacts that symmetry makes equal, in the first shell of its two elements. Two elements are listed if their shortest distance is within 1.25 times the larger of their nearest-neighbour distances. A shell ends at the widest gap in their distances that begins within 1.35 times the shortest. σ² is in Å². The last column is the share of the two atoms' separate motion at 300 K that their moving together removes.

| Pair | Length (Å) | In the primitive cell | σ² at 20 K | σ² at 100 K | σ² at 200 K | σ² at 300 K | σ² at 450 K | σ² at 600 K | Correlation |
| --- | --- | --- | --- | --- | --- | --- | --- | --- | --- |
| Sr–O | 2.750 | 2 | 0.0054 | 0.0068 | 0.0102 | 0.0142 | 0.0206 | 0.0271 | 14% |
| Sr–O | 2.753 | 2 | 0.0054 | 0.0068 | 0.0103 | 0.0143 | 0.0207 | 0.0272 | 13% |
| Sr–O | 2.761 | 2 | 0.0058 | 0.0073 | 0.0111 | 0.0155 | 0.0224 | 0.0295 | 13% |
| Sr–O | 2.770 | 2 | 0.0053 | 0.0066 | 0.0099 | 0.0137 | 0.0198 | 0.0261 | 11% |
| Sr–O | 2.782 | 2 | 0.0059 | 0.0076 | 0.0117 | 0.0164 | 0.0239 | 0.0314 | 10% |
| Sr–O | 2.783 | 4 | 0.0055 | 0.0070 | 0.0106 | 0.0148 | 0.0214 | 0.0282 | 10% |
| Sr–O | 2.785 | 2 | 0.0058 | 0.0074 | 0.0113 | 0.0158 | 0.0230 | 0.0302 | 10% |
| Sr–O | 2.788 | 2 | 0.0060 | 0.0076 | 0.0117 | 0.0164 | 0.0238 | 0.0314 | 10% |
| Sr–O | 2.789 | 2 | 0.0056 | 0.0071 | 0.0109 | 0.0153 | 0.0221 | 0.0291 | 10% |
| Sr–O | 2.790 | 2 | 0.0055 | 0.0070 | 0.0107 | 0.0149 | 0.0215 | 0.0283 | 10% |
| Sr–O | 2.792 | 4 | 0.0058 | 0.0073 | 0.0111 | 0.0155 | 0.0224 | 0.0295 | 10% |
| Sr–O | 2.795 | 2 | 0.0055 | 0.0070 | 0.0107 | 0.0149 | 0.0216 | 0.0285 | 9% |
| Sr–O | 2.795 | 2 | 0.0059 | 0.0075 | 0.0117 | 0.0164 | 0.0237 | 0.0313 | 9% |
| Sr–O | 2.797 | 2 | 0.0054 | 0.0067 | 0.0101 | 0.0141 | 0.0204 | 0.0268 | 9% |
| Sr–O | 2.806 | 2 | 0.0059 | 0.0075 | 0.0117 | 0.0164 | 0.0238 | 0.0314 | 9% |
| Sr–O | 2.814 | 2 | 0.0058 | 0.0075 | 0.0116 | 0.0163 | 0.0236 | 0.0311 | 8% |
| Sr–O | 2.817 | 4 | 0.0059 | 0.0076 | 0.0119 | 0.0167 | 0.0243 | 0.0320 | 9% |
| Sr–O | 2.820 | 4 | 0.0059 | 0.0077 | 0.0120 | 0.0168 | 0.0244 | 0.0322 | 8% |
| Sr–O | 2.820 | 2 | 0.0060 | 0.0078 | 0.0122 | 0.0171 | 0.0249 | 0.0328 | 8% |
| Sr–O | 2.831 | 2 | 0.0059 | 0.0076 | 0.0118 | 0.0166 | 0.0241 | 0.0317 | 7% |
| Mo–O | 1.968 | 4 | 0.0021 | 0.0022 | 0.0025 | 0.0029 | 0.0037 | 0.0046 | 53% |
| Mo–O | 1.970 | 4 | 0.0021 | 0.0022 | 0.0025 | 0.0030 | 0.0038 | 0.0047 | 53% |
| Mo–O | 1.976 | 4 | 0.0022 | 0.0023 | 0.0026 | 0.0030 | 0.0038 | 0.0047 | 53% |
| Mo–O | 1.979 | 4 | 0.0022 | 0.0023 | 0.0026 | 0.0031 | 0.0040 | 0.0050 | 52% |
| Mo–O | 1.981 | 4 | 0.0022 | 0.0022 | 0.0025 | 0.0029 | 0.0037 | 0.0046 | 53% |
| Mo–O | 1.983 | 4 | 0.0022 | 0.0023 | 0.0026 | 0.0030 | 0.0039 | 0.0048 | 52% |
| Mo–O | 1.985 | 4 | 0.0022 | 0.0024 | 0.0027 | 0.0032 | 0.0041 | 0.0051 | 50% |
| Mo–O | 1.990 | 4 | 0.0022 | 0.0024 | 0.0027 | 0.0032 | 0.0041 | 0.0051 | 50% |
| Mo–O | 1.997 | 4 | 0.0023 | 0.0024 | 0.0027 | 0.0032 | 0.0041 | 0.0051 | 50% |
| Mo–O | 1.998 | 4 | 0.0023 | 0.0024 | 0.0028 | 0.0033 | 0.0042 | 0.0053 | 49% |
| Mo–O | 1.999 | 4 | 0.0023 | 0.0024 | 0.0028 | 0.0033 | 0.0042 | 0.0052 | 50% |
| Mo–O | 2.003 | 4 | 0.0023 | 0.0024 | 0.0027 | 0.0032 | 0.0041 | 0.0052 | 49% |
| Mo–O | 2.004 | 4 | 0.0023 | 0.0024 | 0.0028 | 0.0033 | 0.0042 | 0.0053 | 49% |
| Mo–O | 2.005 | 4 | 0.0024 | 0.0025 | 0.0029 | 0.0035 | 0.0045 | 0.0057 | 47% |
| Mo–O | 2.005 | 4 | 0.0023 | 0.0025 | 0.0028 | 0.0033 | 0.0043 | 0.0054 | 49% |
| Mo–O | 2.005 | 4 | 0.0023 | 0.0025 | 0.0028 | 0.0034 | 0.0043 | 0.0054 | 49% |
| Mo–O | 2.010 | 4 | 0.0023 | 0.0025 | 0.0028 | 0.0033 | 0.0043 | 0.0054 | 48% |
| Mo–O | 2.010 | 4 | 0.0024 | 0.0025 | 0.0029 | 0.0035 | 0.0046 | 0.0057 | 47% |
| Ba–O | 2.813 | 2 | 0.0041 | 0.0047 | 0.0065 | 0.0088 | 0.0124 | 0.0162 | 23% |
| Ba–O | 2.819 | 2 | 0.0042 | 0.0048 | 0.0066 | 0.0089 | 0.0126 | 0.0165 | 22% |
| Ba–O | 2.831 | 2 | 0.0045 | 0.0053 | 0.0075 | 0.0101 | 0.0145 | 0.0190 | 22% |
| Ba–O | 2.833 | 2 | 0.0045 | 0.0052 | 0.0074 | 0.0101 | 0.0144 | 0.0189 | 21% |
| Ba–O | 2.834 | 2 | 0.0046 | 0.0053 | 0.0075 | 0.0103 | 0.0147 | 0.0192 | 22% |
| Ba–O | 2.836 | 4 | 0.0046 | 0.0054 | 0.0077 | 0.0104 | 0.0149 | 0.0195 | 21% |
| Ba–O | 2.838 | 4 | 0.0047 | 0.0055 | 0.0079 | 0.0107 | 0.0154 | 0.0201 | 21% |
| Ba–O | 2.840 | 4 | 0.0047 | 0.0055 | 0.0079 | 0.0108 | 0.0155 | 0.0202 | 21% |
| Ba–O | 2.842 | 2 | 0.0047 | 0.0055 | 0.0080 | 0.0109 | 0.0156 | 0.0204 | 19% |
| Ba–O | 2.842 | 2 | 0.0042 | 0.0050 | 0.0070 | 0.0094 | 0.0134 | 0.0175 | 21% |
| Ba–O | 2.845 | 2 | 0.0047 | 0.0055 | 0.0079 | 0.0108 | 0.0155 | 0.0203 | 19% |
| Ba–O | 2.847 | 2 | 0.0045 | 0.0052 | 0.0074 | 0.0100 | 0.0143 | 0.0187 | 21% |
| Ba–O | 2.847 | 2 | 0.0046 | 0.0054 | 0.0076 | 0.0104 | 0.0148 | 0.0194 | 21% |
| Ba–O | 2.847 | 2 | 0.0042 | 0.0050 | 0.0070 | 0.0094 | 0.0134 | 0.0175 | 20% |
| Ba–O | 2.847 | 2 | 0.0046 | 0.0053 | 0.0076 | 0.0103 | 0.0147 | 0.0193 | 21% |
| Ba–O | 2.852 | 2 | 0.0045 | 0.0053 | 0.0075 | 0.0102 | 0.0146 | 0.0191 | 20% |
| Ba–O | 2.852 | 2 | 0.0046 | 0.0054 | 0.0077 | 0.0105 | 0.0150 | 0.0197 | 19% |
| Ba–O | 2.853 | 4 | 0.0046 | 0.0054 | 0.0077 | 0.0105 | 0.0150 | 0.0196 | 20% |
| Ba–O | 2.854 | 2 | 0.0046 | 0.0054 | 0.0078 | 0.0107 | 0.0152 | 0.0200 | 20% |
| Ba–O | 2.854 | 2 | 0.0046 | 0.0054 | 0.0078 | 0.0106 | 0.0152 | 0.0199 | 20% |
| Pb–O | 2.763 | 2 | 0.0069 | 0.0130 | 0.0228 | 0.0331 | 0.0490 | 0.0650 | −9% |
| Pb–O | 2.766 | 2 | 0.0065 | 0.0134 | 0.0239 | 0.0348 | 0.0514 | 0.0682 | −4% |
| Pb–O | 2.785 | 2 | 0.0067 | 0.0138 | 0.0246 | 0.0359 | 0.0531 | 0.0704 | −10% |
| Pb–O | 2.793 | 2 | 0.0074 | 0.0151 | 0.0270 | 0.0395 | 0.0585 | 0.0777 | −14% |
| Pb–O | 2.795 | 2 | 0.0066 | 0.0136 | 0.0241 | 0.0352 | 0.0521 | 0.0691 | −9% |
| Pb–O | 2.798 | 4 | 0.0067 | 0.0141 | 0.0252 | 0.0368 | 0.0545 | 0.0723 | −9% |
| Pb–O | 2.798 | 4 | 0.0069 | 0.0150 | 0.0270 | 0.0395 | 0.0585 | 0.0776 | −9% |
| Pb–O | 2.801 | 4 | 0.0067 | 0.0145 | 0.0259 | 0.0378 | 0.0560 | 0.0743 | −8% |
| Pb–O | 2.810 | 2 | 0.0076 | 0.0158 | 0.0284 | 0.0416 | 0.0616 | 0.0818 | −17% |
| Pb–O | 2.811 | 2 | 0.0064 | 0.0130 | 0.0230 | 0.0335 | 0.0496 | 0.0657 | −7% |
| Pb–O | 2.817 | 2 | 0.0076 | 0.0160 | 0.0287 | 0.0420 | 0.0623 | 0.0827 | −17% |
| Pb–O | 2.822 | 2 | 0.0076 | 0.0158 | 0.0283 | 0.0415 | 0.0615 | 0.0816 | −15% |
| Pb–O | 2.836 | 2 | 0.0063 | 0.0127 | 0.0223 | 0.0325 | 0.0480 | 0.0636 | −6% |
| Pb–O | 2.836 | 2 | 0.0073 | 0.0149 | 0.0265 | 0.0388 | 0.0574 | 0.0762 | −8% |
| Pb–O | 2.839 | 2 | 0.0069 | 0.0141 | 0.0251 | 0.0367 | 0.0543 | 0.0721 | −2% |
| Pb–O | 2.844 | 4 | 0.0067 | 0.0133 | 0.0236 | 0.0344 | 0.0509 | 0.0675 | 0% |
| Pb–O | 2.857 | 2 | 0.0068 | 0.0136 | 0.0241 | 0.0351 | 0.0520 | 0.0689 | −1% |
| Pb–O | 2.874 | 2 | 0.0069 | 0.0143 | 0.0254 | 0.0371 | 0.0550 | 0.0729 | −4% |
| Pb–O | 2.891 | 2 | 0.0068 | 0.0138 | 0.0245 | 0.0357 | 0.0529 | 0.0702 | −2% |
| Pb–O | 2.895 | 2 | 0.0064 | 0.0119 | 0.0208 | 0.0302 | 0.0445 | 0.0590 | −3% |
| Sr–Mo | 3.414 | 4 | 0.0024 | 0.0033 | 0.0055 | 0.0079 | 0.0116 | 0.0154 | 27% |
| Sr–Mo | 3.426 | 4 | 0.0024 | 0.0036 | 0.0060 | 0.0087 | 0.0128 | 0.0170 | 24% |
| Sr–Mo | 3.429 | 4 | 0.0025 | 0.0036 | 0.0060 | 0.0087 | 0.0129 | 0.0170 | 24% |
| Sr–Mo | 3.433 | 4 | 0.0024 | 0.0033 | 0.0056 | 0.0080 | 0.0118 | 0.0156 | 26% |
| Sr–Mo | 3.442 | 4 | 0.0025 | 0.0037 | 0.0062 | 0.0090 | 0.0132 | 0.0175 | 23% |
| Sr–Mo | 3.448 | 4 | 0.0025 | 0.0036 | 0.0061 | 0.0089 | 0.0130 | 0.0173 | 24% |
| Sr–Mo | 3.448 | 4 | 0.0025 | 0.0036 | 0.0061 | 0.0088 | 0.0130 | 0.0173 | 25% |
| Sr–Mo | 3.449 | 4 | 0.0025 | 0.0037 | 0.0062 | 0.0090 | 0.0132 | 0.0175 | 24% |
| Ba–Mo | 3.450 | 4 | 0.0017 | 0.0023 | 0.0037 | 0.0053 | 0.0077 | 0.0102 | 33% |
| Ba–Mo | 3.457 | 4 | 0.0017 | 0.0024 | 0.0039 | 0.0055 | 0.0081 | 0.0107 | 31% |
| Ba–Mo | 3.462 | 4 | 0.0018 | 0.0024 | 0.0039 | 0.0056 | 0.0083 | 0.0109 | 30% |
| Ba–Mo | 3.463 | 4 | 0.0018 | 0.0024 | 0.0039 | 0.0056 | 0.0083 | 0.0109 | 31% |
| Ba–Mo | 3.464 | 4 | 0.0017 | 0.0023 | 0.0037 | 0.0052 | 0.0076 | 0.0101 | 33% |
| Ba–Mo | 3.466 | 4 | 0.0018 | 0.0024 | 0.0038 | 0.0055 | 0.0080 | 0.0106 | 32% |
| Ba–Mo | 3.473 | 4 | 0.0018 | 0.0025 | 0.0040 | 0.0057 | 0.0084 | 0.0111 | 32% |
| Ba–Mo | 3.476 | 4 | 0.0018 | 0.0024 | 0.0040 | 0.0057 | 0.0083 | 0.0110 | 31% |
| Mo–Pb | 3.414 | 4 | 0.0027 | 0.0071 | 0.0135 | 0.0200 | 0.0298 | 0.0397 | 25% |
| Mo–Pb | 3.444 | 4 | 0.0029 | 0.0079 | 0.0150 | 0.0223 | 0.0332 | 0.0442 | 22% |
| Mo–Pb | 3.451 | 4 | 0.0028 | 0.0074 | 0.0141 | 0.0209 | 0.0312 | 0.0415 | 23% |
| Mo–Pb | 3.454 | 4 | 0.0028 | 0.0074 | 0.0140 | 0.0207 | 0.0309 | 0.0411 | 25% |
| Mo–Pb | 3.456 | 4 | 0.0029 | 0.0077 | 0.0145 | 0.0215 | 0.0322 | 0.0428 | 23% |
| Mo–Pb | 3.456 | 4 | 0.0028 | 0.0075 | 0.0141 | 0.0210 | 0.0313 | 0.0416 | 26% |
| Mo–Pb | 3.473 | 4 | 0.0029 | 0.0079 | 0.0151 | 0.0224 | 0.0334 | 0.0445 | 22% |
| Mo–Pb | 3.488 | 4 | 0.0028 | 0.0075 | 0.0142 | 0.0210 | 0.0313 | 0.0417 | 21% |

Where a shell is narrow, a measurement sees its thermal σ² and the static variance of its lengths added together. By kind, and split at any gap of over 0.2 Å, these are:

| Pair | Contacts in the primitive cell | Mean length (Å) | Static variance (Å²) | Thermal σ² at 20 K (Å²) | At 300 K | Range of lengths (Å) | Range of σ² at 300 K |
| --- | --- | --- | --- | --- | --- | --- | --- |
| Sr–O | 48 | 2.794 | 0.0005 | 0.0057 | 0.0157 | 2.750 to 2.831 | 0.0137 to 0.0171 |
| Mo–O | 72 | 1.993 | 0.0002 | 0.0023 | 0.0032 | 1.968 to 2.010 | 0.0029 to 0.0035 |
| Ba–O | 48 | 2.841 | 0.0001 | 0.0045 | 0.0103 | 2.813 to 2.854 | 0.0088 to 0.0109 |
| Pb–O | 48 | 2.820 | 0.0012 | 0.0069 | 0.0367 | 2.763 to 2.895 | 0.0302 to 0.0420 |
| Sr–Mo | 32 | 3.436 | 0.0001 | 0.0024 | 0.0086 | 3.414 to 3.449 | 0.0079 to 0.0090 |
| Ba–Mo | 32 | 3.464 | 0.0001 | 0.0018 | 0.0055 | 3.450 to 3.476 | 0.0052 to 0.0057 |
| Mo–Pb | 32 | 3.454 | 0.0004 | 0.0028 | 0.0212 | 3.414 to 3.488 | 0.0200 to 0.0224 |

### Pair distribution

Every pair within 13.5 Å adds a Gaussian of variance σ² at its distance. With ρᵢⱼ(r) the pairs of two elements per Å and per atom, each counted from both of its atoms, ρ the atoms per Å³ and w an element's weight, G(r) = Σ wᵢ·wⱼ·ρᵢⱼ(r)/(⟨w⟩²·r) − 4πr·ρ. Here ρ = 1/12.660. For X-rays w is taken as the atomic number, and for neutrons it is the natural element's scattering length in pymatgen's table. At 300 K, in 1/Å²:

| r (Å) | X-rays | neutrons |
| --- | --- | --- |
| 1.20 | −1.19 | −1.19 |
| 1.30 | −1.29 | −1.29 |
| 1.40 | −1.39 | −1.39 |
| 1.50 | −1.49 | −1.49 |
| 1.60 | −1.59 | −1.59 |
| 1.70 | −1.69 | −1.69 |
| 1.80 | −1.77 | −1.75 |
| 1.90 | −0.57 | 0.53 |
| 2.00 | 2.43 | 6.13 |
| 2.10 | −1.31 | −0.65 |
| 2.20 | −2.17 | −2.16 |
| 2.30 | −2.24 | −2.22 |
| 2.40 | −2.23 | −2.18 |
| 2.50 | −2.05 | −1.85 |
| 2.60 | −1.44 | −0.55 |
| 2.70 | 0.06 | 3.75 |
| 2.80 | 1.59 | 8.67 |
| 2.90 | 0.63 | 5.36 |
| 3.00 | −1.42 | −0.24 |
| 3.10 | −2.29 | −2.27 |
| 3.20 | −1.73 | −2.55 |
| 3.30 | 1.39 | −1.68 |
| 3.40 | 8.65 | 0.44 |
| 3.50 | 9.06 | 0.31 |
| 3.60 | 1.23 | −2.08 |
| 3.70 | −1.71 | −2.92 |
| 3.80 | −1.31 | −2.46 |
| 3.90 | 2.59 | −0.04 |
| 4.00 | 5.57 | 1.86 |
| 4.10 | 0.52 | −1.39 |
| 4.20 | −2.50 | −2.99 |
| 4.30 | −2.36 | −1.38 |
| 4.40 | −0.23 | 3.06 |
| 4.50 | −0.13 | 3.46 |
| 4.60 | −2.38 | −0.38 |
| 4.70 | −2.62 | 0.06 |
| 4.80 | −0.53 | 4.94 |
| 4.90 | 0.47 | 6.94 |
| 5.00 | −1.72 | 2.32 |
| 5.10 | −3.89 | −2.56 |
| 5.20 | −4.62 | −4.52 |
| 5.30 | −4.42 | −4.91 |
| 5.40 | −3.27 | −4.39 |
| 5.50 | 0.06 | −2.10 |
| 5.60 | 6.49 | 1.84 |
| 5.70 | 4.75 | 0.91 |
| 5.80 | −0.89 | −1.75 |
| 5.90 | −1.14 | 0.73 |
| 6.00 | −0.76 | 2.77 |
| 6.10 | −2.58 | 0.26 |
| 6.20 | −2.60 | 1.22 |
| 6.30 | −1.25 | 3.31 |
| 6.40 | 0.62 | 1.49 |
| 6.50 | 6.96 | −0.08 |
| 6.60 | 13.92 | 0.39 |
| 6.70 | 8.42 | −1.43 |
| 6.80 | 2.26 | −2.64 |
| 6.90 | 1.81 | −2.15 |
| 7.00 | −1.84 | −3.36 |
| 7.10 | −3.09 | −1.79 |
| 7.20 | −2.21 | 1.22 |
| 7.30 | −2.37 | 2.64 |
| 7.40 | −1.15 | 6.90 |
| 7.50 | −1.27 | 6.88 |
| 7.60 | −3.85 | 0.34 |
| 7.70 | −5.86 | −4.94 |
| 7.80 | −6.04 | −6.42 |
| 7.90 | −4.06 | −5.41 |
| 8.00 | −2.84 | −4.12 |

### Kinetic energies and isotopes

An atom's kinetic energy K is half of its share of every mode's energy, and its mean force constant is its mass times its mean square angular frequency. K exceeds the classical 3kT/2 by an amount that, when hot, goes as the force constant over the mass, so among one element's sites the stiffest draws the heavy isotopes most. Modes too soft to count elsewhere are given their classical energy here. For a nominal isotope one unit heavier than the element's mean mass m, whether or not it has one, ln β = (K/kT − 3/2)/(m + 1), to first order in the mass. For the first site below at 300 K that is (52.875/25.852 − 1.5)/(16.00 + 1) = 32.08×10⁻³. Between two phases at equilibrium the difference of their 1000 ln β is the vibrational part of the fractionation, per thousand. In the heaviest elements the nucleus's size matters more.

| Element | Atoms | Nearest neighbour (Å) | K at 20 K (meV) | K at 300 K | K at 600 K | Force constant (N/m) | 1000 ln β at 300 K | At 600 K |
| --- | --- | --- | --- | --- | --- | --- | --- | --- |
| O | 4 | 1.968 | 39.072 | 52.875 | 85.210 | 200 | 32.08 | 8.71 |
| O | 4 | 2.005 | 37.086 | 51.172 | 84.184 | 172 | 28.20 | 7.54 |
| O | 2 | 1.979 | 37.790 | 52.027 | 84.716 | 187 | 30.15 | 8.15 |
| O | 2 | 2.003 | 36.769 | 51.221 | 84.233 | 174 | 28.31 | 7.60 |
| O | 2 | 1.985 | 37.932 | 51.966 | 84.668 | 186 | 30.01 | 8.09 |
| O | 2 | 2.005 | 38.065 | 51.745 | 84.504 | 181 | 29.51 | 7.91 |
| O | 2 | 1.976 | 38.555 | 52.524 | 85.004 | 195 | 31.28 | 8.47 |
| O | 2 | 1.983 | 38.823 | 52.446 | 84.931 | 193 | 31.10 | 8.39 |
| O | 2 | 2.004 | 36.814 | 51.244 | 84.246 | 174 | 28.37 | 7.61 |
| O | 2 | 1.997 | 39.129 | 52.282 | 84.799 | 189 | 30.73 | 8.24 |
| O | 4 | 1.998 | 38.220 | 51.873 | 84.582 | 183 | 29.80 | 7.99 |
| O | 2 | 1.981 | 39.537 | 52.927 | 85.211 | 200 | 32.20 | 8.71 |
| O | 2 | 1.999 | 38.963 | 52.184 | 84.743 | 187 | 30.51 | 8.18 |
| O | 2 | 1.990 | 37.588 | 51.795 | 84.573 | 183 | 29.62 | 7.98 |
| O | 2 | 2.010 | 37.800 | 51.572 | 84.405 | 178 | 29.11 | 7.79 |
| Sr | 1 | 2.753 | 10.163 | 39.750 | 78.046 | 68 | 0.42 | 0.11 |
| Sr | 1 | 2.750 | 10.159 | 39.749 | 78.045 | 68 | 0.42 | 0.11 |
| Sr | 1 | 2.783 | 10.083 | 39.735 | 78.038 | 67 | 0.42 | 0.11 |
| Sr | 1 | 2.761 | 10.518 | 39.814 | 78.078 | 73 | 0.45 | 0.11 |
| Mo | 4 | 1.968 | 23.761 | 44.459 | 80.522 | 459 | 2.27 | 0.59 |
| Mo | 4 | 1.970 | 23.518 | 44.351 | 80.464 | 449 | 2.22 | 0.58 |
| Mo | 4 | 1.985 | 23.426 | 44.272 | 80.419 | 442 | 2.19 | 0.57 |
| Ba | 1 | 2.813 | 10.935 | 39.892 | 78.117 | 122 | 0.31 | 0.08 |
| Ba | 1 | 2.831 | 10.682 | 39.839 | 78.090 | 117 | 0.30 | 0.07 |
| Ba | 1 | 2.833 | 10.711 | 39.845 | 78.093 | 117 | 0.30 | 0.08 |
| Ba | 1 | 2.819 | 10.799 | 39.864 | 78.103 | 119 | 0.30 | 0.08 |
| Pb | 1 | 2.785 | 4.725 | 39.035 | 77.687 | 43 | 0.05 | 0.01 |
| Pb | 1 | 2.793 | 4.712 | 39.031 | 77.684 | 42 | 0.05 | 0.01 |
| Pb | 1 | 2.801 | 4.693 | 39.032 | 77.685 | 43 | 0.05 | 0.01 |
| Pb | 1 | 2.763 | 4.852 | 39.046 | 77.692 | 45 | 0.05 | 0.01 |

## Limits

As a test, six supercells were drawn from the harmonic phonons' own distribution of displacements, with zero-point motion. This is the rms force that the harmonic constants miss in them, as a share of the whole, at the first of 100, 300 and 600 K where it passes 40%. The test's supercell is smaller than the phonons', and has harmonic constants of its own. A large share need not shift an element's mean frequency much.

| T (K) | All atoms of ordering F1-240 | Mo | Sr | Ba | Pb | O |
| --- | --- | --- | --- | --- | --- | --- |
| 300 | 25% | 25% | 28% | 20% | 65% | 21% |

| T (K) | All atoms of ordering F1-34 | Mo | Sr | Ba | Pb | O |
| --- | --- | --- | --- | --- | --- | --- |
| 300 | 23% | 24% | 27% | 21% | 52% | 19% |

| T (K) | All atoms of ordering F1-106 | Mo | Ba | Sr | Pb | O |
| --- | --- | --- | --- | --- | --- | --- |
| 300 | 23% | 24% | 20% | 30% | 58% | 19% |

The motion is harmonic, so the peaks are symmetric. These values have no error bar of their own. The potential has no spins, so magnetic order, its heat capacity and its coupling to the lattice are left out. For Pb in ordering F1-240 65% of the rms force isn't harmonic at 300 K, so that element's motion is rough from there. For Pb in ordering F1-34 52% of the rms force isn't harmonic at 300 K, so that element's motion is rough from there. For Pb in ordering F1-106 58% of the rms force isn't harmonic at 300 K, so that element's motion is rough from there. No separate long-range electric term is added to the phonons, so the splitting of longitudinal from transverse optical modes is missing at Γ and rough near it. A shell ends at the widest gap in its distances that begins within 1.35 times the shortest. For loose contacts a small change of structure can move that end far, so their counts and means can't be compared between polymorphs. The Pb–O contacts stop at 2.865 Å, and the next is at 4.841 Å.
